# The study of a defect in HSE06 for S18: KRbNb3TlO9

Its self-consistent runs, the preliminary ones and those for corrections included. Energies and band edges depend on the cutoff and k-points, and different programs and functionals share no zero. A gap that is reported also takes in k-points off these meshes
| Program | Functional | Cutoff (eV) | Cell | Å³/atom | k-points | Energy (eV) | Band edges on its mesh (eV) | Pressure (GPa) | Largest force (eV/Å) |
| --- | --- | --- | --- | --- | --- | --- | --- | --- | --- |
| Our DFT code | r2scan+rvv10 | 500 | Rb2K2Tl2Nb6O18 | 13.345 | 9 | −70180.74567 | 9.4161 11.1959 | −0.204 | 0.0811 |
| Our DFT code | r2scan+rvv10 | 500 | Rb2K2Tl2Nb6O18 | 13.323 | 9 | −70180.74677 | 9.4470 11.2020 | −0.000 | 0.0009 |
| Our DFT code | r2scan+rvv10 | 500 | Rb2K2Tl2Nb6O18 | 13.323 | 33 | −70180.74612 | 9.5667 11.2019 | 0.001 | 0.0020 |
| Our DFT code | r2scan (the frozen core as stored) | 500 | Rb2K2Tl2Nb6O18 | 13.323 | 9 | −70204.93573 | 9.4583 11.2235 | 1.398 | 0.0478 |
| Our DFT code | r2scan (the frozen core as stored) | 500 | Rb2K2Tl2Nb6O18 | 13.323 | 33 | −70204.93510 | 9.5774 11.2235 | 1.399 | 0.0490 |
| Our DFT code | r2scan (the frozen core as stored) | 500 | Rb2K2Tl2Nb6O18 | 13.323 | 33 | −70204.93510 | 9.5774 11.2235 |  |  |
| Our DFT code | hse06 (the frozen core as stored) | 500 | Rb2K2Tl2Nb6O18 | 13.323 | 9 | −70073.53483 | 9.1504 11.4589 |  |  |
| Our DFT code | r2scan (the frozen core as stored) | 500 | Rb2K2Tl2Nb6O18 | 13.323 | 20 | −70204.93510 | 9.5090 11.2235 | 1.399 | 0.0490 |
| VASP | r2scan | 420 | Rb2K2Tl2Nb6O18 | 13.323 | 20 | −476.01652 |  | 4.686 | 0.5649 |
| VASP | r2scan+rvv10 | 420 | Rb2K2Tl2Nb6O18 | 13.323 | 20 | −470.23050 |  | 3.399 | 0.6122 |
| Our DFT code | r2scan | 500 | Rb2K2Tl2Nb6O18 | 13.323 | 9 | −70204.92999 | 9.4610 11.2250 | 1.437 | 0.0449 |
| Our DFT code | r2scan | 500 | Rb2K2Tl2Nb6O18 | 13.323 | 33 | −70204.92936 | 9.5801 11.2249 | 1.438 | 0.0461 |
| Our DFT code | r2scan | 500 | Rb2K2Tl2Nb6O18 | 13.323 | 9 | −70204.92999 | 9.4610 11.2250 |  |  |
| Our DFT code | r2scan | 500 | Rb2K2Tl2Nb6O18 | 13.323 | 16 | −70204.92947 | 9.4758 11.2249 |  |  |

Its other runs
| Program | Run | Functional | Cutoff or basis | Atoms | k-mesh | Charge | Energy (eV) | Levels round the gap (eV) |
| --- | --- | --- | --- | --- | --- | --- | --- | --- |
| VASP | supercell | pbesol | 300 eV | 120 | one point |  | −948.71160 | 1.854 2.029 3.239 3.440 |
| VASP | supercell | pbesol | 300 eV | 120 | one point | +1 | −953.21323 | 1.857 2.025 3.221 3.422 |
| VASP | supercell | pbesol | 300 eV | 120 | one point | +1 | −953.21207 | 1.860 2.038 3.214 3.398 |
| VASP | supercell | pbesol | 300 eV | 120 | one point | +1 | −953.26613 | 1.859 2.032 3.223 3.422 |
| VASP | supercell | pbesol | 300 eV | 120 | one point | -1 | −947.30407 | 2.052 2.801 3.254 3.334 |
| VASP | supercell | pbesol | 300 eV | 120 | one point | -1 | −947.30593 | 2.048 2.813 3.255 3.341 |
| VASP | supercell | pbesol | 300 eV | 120 | one point | -1 | −947.31361 | 2.048 2.812 3.252 3.341 |
| VASP | supercell | pbesol | 300 eV | 120 | one point | -1 | −947.21328 | 2.040 2.809 3.148 3.323 |
| VASP | supercell | pbesol | 300 eV | 120 | one point | -1 | −947.30033 | 2.051 2.804 3.237 3.335 |
| VASP | supercell | pbesol | 300 eV | 120 | one point |  | −950.16661 | 2.038 2.958 3.309 3.385; 1.860 2.041 3.026 3.330 |
| VASP | supercell | pbesol | 300 eV | 120 | one point |  | −950.16573 | 2.039 2.961 3.320 3.391; 1.860 2.042 3.030 3.341 |
| VASP | supercell | r2scan+rvv10 | 420 eV | 120 | one point |  | −1881.34113 | 1.799 1.969 3.465 3.656 |
| VASP | supercell | r2scan+rvv10 | 420 eV | 120 | one point | +1 | −1909.52597 | 1.804 1.972 3.440 3.626 |
| VASP | supercell | r2scan+rvv10 | 420 eV | 120 | one point | -1 | −1903.12419 | 1.982 3.024 3.474 3.530 |
| VASP | supercell distorted for a carrier | pbesol | 300 eV | 120 | one point | +1 | −952.47410 | 1.885 2.082 2.749 3.028 |
| VASP | supercell distorted for a carrier | pbesol | 300 eV | 120 | one point | +1 | −952.31915 | 1.877 2.079 2.808 3.095 |
| VASP | supercell distorted for a carrier | pbesol | 300 eV | 120 | one point | +1 | −951.46489 | 1.885 2.057 2.897 3.025 |
| VASP | supercell distorted for a carrier | r2scan+rvv10 | 420 eV | 120 | one point | +1 | −1908.61205 | 1.835 2.024 2.831 3.119 |
| VASP | supercell | pbesol | 300 eV | 120 | one point | +1 | −953.26562 | 1.860 2.033 3.226 3.426 |
| VASP | supercell | pbesol | 300 eV | 120 | one point |  | −948.60292 | 1.844 2.038 3.086 3.437 |
| VASP | supercell | hse06 | 420 eV | 120 | one point | +1 | −1101.24546 | 1.491 1.672 3.627 3.827 |
| VASP | supercell | hse06 | 420 eV | 120 | one point |  | −1096.72863 | 1.482 1.666 3.651 3.856 |
| VASP | supercell | hse06 | 420 eV | 120 | one point | -1 | −1094.16527 | 1.675 3.009 3.653 3.663 |
